# Inelastic neutron scattering: Ra2HoIn2I13, polymorph S2

The nominal charges in Ra2HoIn2I13 are Ra +2, Ho +3, In +3 and I -1.

Inelastic neutron scattering of polymorph S2: peaks of a powder's coherent one-phonon spectrum at 20 K, from PET-MAD's phonons, averaged over Q from 2 to 10 1/Å
A peak is a bin, 0.32 meV wide, that stands over three combined standard errors above the dip between it and any higher one. The search starts after the first bin that lies wholly above 0.1 THz, and at most the ten highest are listed.
| Energy (meV) | THz | S (fm² per meV and atom) | Standard error of S over ten batches of directions |
| --- | --- | --- | --- |
| 1.4 | 0.35 | 0.9995 | ±0.0164 |
| 4.3 | 1.05 | 0.4777 | ±0.0061 |
| 6.6 | 1.60 | 0.2779 | ±0.0025 |
| 8.2 | 1.99 | 0.1628 | ±0.0011 |
| 8.9 | 2.14 | 0.1427 | ±0.0023 |
| 10.1 | 2.45 | 0.1393 | ±0.0028 |
| 11.4 | 2.76 | 0.0713 | ±0.0012 |
| 12.4 | 3.00 | 0.0718 | ±0.0013 |
| 14.3 | 3.47 | 0.0847 | ±0.0013 |
| 15.0 | 3.62 | 0.0582 | ±0.0025 |

Limits and warnings
The bars cover the sampling alone. Incoherent scattering, absorption, scattering by several phonons and the modes' widths are left out, as is which Q and E an instrument can reach.
For these phonons DFT's structure of S2 was relaxed afresh in PET-MAD, which changed it by 5.4% in volume and up to 0.70 Å in an atom's place. The phonons are those of the result, which can differ from the search's structure too.
In S2 40% of the rms force at 300 K isn't harmonic, so its values at that temperature and above are rough.
No separate long-range electric term is added to the phonons, so the splitting of longitudinal from transverse optical modes is missing at Γ and rough near it.
Neutrons are strongly absorbed by natural In, and that absorption is left out.

Potential
The potential here is PET-MAD (pet-mad-s v1.6.0), an open one that learned r²SCAN and covers these elements. It has no spin–orbit coupling, and no bar covers that. Ra is given a mass of 226.03, and the heat and damage of radioactive decay are left out.

Wall time and hardware
The phonons, the pair distributions and the neutron spectra together, in PET-MAD, for S2 (36 atoms in the cell): 189 s on 60 CPU cores, of which the potential used 32.
